# A comparison of methods: Cs3K4Hg9Au2Cl27 (part 1 of 2)

The nominal charges in Cs3K4Hg9Au2Cl27 are Cs +1, K +1, Hg +2, Au +1 and Cl -1.

VASP's OUTCAR for polymorph S2, relaxed in r2SCAN+D3(BJ)
  FREE ENERGIE OF THE ION-ELECTRON SYSTEM (eV)
  ---------------------------------------------------
  free  energy   TOTEN  =      -879.92704705 eV
  energy  without entropy=     -879.92704705  energy(sigma->0) =     -879.92704705
 Edisp (eV)   -4.69136
  in kB      -0.47249    -0.36149    -0.39817     0.03130    -0.05486    -0.03593
  external pressure =       -0.41 kB  Pullay stress =        0.00 kB
 VOLUME and BASIS-vectors are now :
 -----------------------------------------------------------------------------
  energy-cutoff  :      600.00
  volume of cell :     1325.17
      direct lattice vectors                 reciprocal lattice vectors
     9.289276649  0.021356613 -0.005105889     0.107643564  0.007010178  0.015776894
    -0.611977785  9.442828630 -0.020310455    -0.000231066  0.105934347  0.022711962
    -2.003792174 -3.244605956 15.113278586     0.000036056  0.000144732  0.066202832
  length of vectors
     9.289302602  9.462660400 15.586976632     0.109019217  0.108341924  0.066203000

VASP's OUTCAR for polymorph S2, relaxed in r2SCAN+D4
  FREE ENERGIE OF THE ION-ELECTRON SYSTEM (eV)
  ---------------------------------------------------
  free  energy   TOTEN  =      -878.64699617 eV
  energy  without entropy=     -878.64699617  energy(sigma->0) =     -878.64699617
  Edisp (eV):   -3.35756
  in kB      -0.66431    -0.65648    -0.66053     0.04802     0.00080    -0.01964
  external pressure =       -0.66 kB  Pullay stress =        0.00 kB
 VOLUME and BASIS-vectors are now :
 -----------------------------------------------------------------------------
  energy-cutoff  :      600.00
  volume of cell :     1344.38
      direct lattice vectors                 reciprocal lattice vectors
     9.314129800  0.048336995  0.002324993     0.107325175  0.006682354  0.015647363
    -0.586364307  9.517180346 -0.042532058    -0.000551354  0.105141363  0.022867547
    -2.006325132 -3.311068728 15.175396052    -0.000017988  0.000293656  0.065957832
  length of vectors
     9.314255515  9.535321380 15.661454657     0.108665483  0.107600812  0.065958488

VASP's OUTCAR for polymorph F1, relaxed in r2SCAN+D3(BJ)
  FREE ENERGIE OF THE ION-ELECTRON SYSTEM (eV)
  ---------------------------------------------------
  free  energy   TOTEN  =      -880.01198464 eV
  energy  without entropy=     -880.01198464  energy(sigma->0) =     -880.01198464
 Edisp (eV)   -4.72617
  in kB      -0.49677    -0.45051    -0.43337    -0.01972    -0.05399    -0.06186
  external pressure =       -0.46 kB  Pullay stress =        0.00 kB
 VOLUME and BASIS-vectors are now :
 -----------------------------------------------------------------------------
  energy-cutoff  :      600.00
  volume of cell :     1315.86
      direct lattice vectors                 reciprocal lattice vectors
     9.237599145  0.006744671 -0.002823068     0.108254867  0.003942047  0.014753646
    -0.338878378  9.379460150 -0.019591168    -0.000070945  0.106660756  0.022681177
    -1.953026617 -3.232262471 15.193964451     0.000020022  0.000138261  0.065847594
  length of vectors
     9.237602039  9.385600411 15.656257196     0.109326694  0.109045668  0.065847742

VASP's OUTCAR for polymorph F1, relaxed in r2SCAN+D4
  FREE ENERGIE OF THE ION-ELECTRON SYSTEM (eV)
  ---------------------------------------------------
  free  energy   TOTEN  =      -878.67524063 eV
  energy  without entropy=     -878.67524063  energy(sigma->0) =     -878.67524063
  Edisp (eV):   -3.34220
  in kB      -0.43164    -0.30885    -0.38169     0.01510    -0.08943    -0.09905
  external pressure =       -0.37 kB  Pullay stress =        0.00 kB
 VOLUME and BASIS-vectors are now :
 -----------------------------------------------------------------------------
  energy-cutoff  :      600.00
  volume of cell :     1331.25
      direct lattice vectors                 reciprocal lattice vectors
     9.264535243  0.019912262 -0.005175336     0.107938579  0.003791526  0.014737292
    -0.326561240  9.429659292 -0.034215688    -0.000215371  0.106123534  0.022770390
    -1.967103964 -3.276171341 15.250297907     0.000036147  0.000239386  0.065628579
  length of vectors
     9.264558087  9.435374254 15.721780526     0.109005965  0.108539125  0.065629025

VASP's OUTCAR for polymorph S13, relaxed in r2SCAN+D3(BJ)
  FREE ENERGIE OF THE ION-ELECTRON SYSTEM (eV)
  ---------------------------------------------------
  free  energy   TOTEN  =      -879.80990222 eV
  energy  without entropy=     -879.80990222  energy(sigma->0) =     -879.80990222
 Edisp (eV)   -4.65469
  in kB      -0.49152    -0.38208    -0.42622     0.02279    -0.03490    -0.03344
  external pressure =       -0.43 kB  Pullay stress =        0.00 kB
 VOLUME and BASIS-vectors are now :
 -----------------------------------------------------------------------------
  energy-cutoff  :      600.00
  volume of cell :     1335.59
      direct lattice vectors                 reciprocal lattice vectors
     9.316224879  0.011894336 -0.005709906     0.107339314  0.007884566  0.015931098
    -0.692485814  9.470726925 -0.021443786    -0.000119267  0.105637439  0.025458490
    -1.979599145 -3.652299167 15.145573126     0.000040298  0.000152539  0.066067945
  length of vectors
     9.316234222  9.496034168 15.704982881     0.108801170  0.108661941  0.066068133

VASP's OUTCAR for polymorph S13, relaxed in r2SCAN+D4
  FREE ENERGIE OF THE ION-ELECTRON SYSTEM (eV)
  ---------------------------------------------------
  free  energy   TOTEN  =      -878.54168249 eV
  energy  without entropy=     -878.54168249  energy(sigma->0) =     -878.54168249
  Edisp (eV):   -3.34498
  in kB      -0.39940    -0.37741    -0.31593    -0.10501     0.02765    -0.21224
  external pressure =       -0.36 kB  Pullay stress =        0.00 kB
 VOLUME and BASIS-vectors are now :
 -----------------------------------------------------------------------------
  energy-cutoff  :      600.00
  volume of cell :     1349.86
      direct lattice vectors                 reciprocal lattice vectors
     9.314676635  0.033191926  0.016730162     0.107302162  0.007629068  0.015650438
    -0.670814969  9.543912723 -0.053114087    -0.000419958  0.104892413  0.025713573
    -1.951149981 -3.733312113 15.197293301    -0.000119593  0.000358197  0.065873830
  length of vectors
     9.314750798  9.567605965 15.770298959     0.108705533  0.107998994  0.065874913

VASP's OUTCAR for polymorph S10, relaxed in r2SCAN+D3(BJ)
  FREE ENERGIE OF THE ION-ELECTRON SYSTEM (eV)
  ---------------------------------------------------
  free  energy   TOTEN  =      -879.87520507 eV
  energy  without entropy=     -879.87520507  energy(sigma->0) =     -879.87520507
 Edisp (eV)   -4.69855
  in kB      -0.46779    -0.43380    -0.45112     0.03565    -0.02866    -0.04564
  external pressure =       -0.45 kB  Pullay stress =        0.00 kB
 VOLUME and BASIS-vectors are now :
 -----------------------------------------------------------------------------
  energy-cutoff  :      600.00
  volume of cell :     1323.84
      direct lattice vectors                 reciprocal lattice vectors
     9.233270884  0.013443690 -0.018091892     0.108323931  0.006676280  0.015142056
    -0.581238971  9.458640219 -0.012312537    -0.000110836  0.105745283  0.022011158
    -1.925194497 -3.158703843 15.165246935     0.000129139  0.000093818  0.065976173
  length of vectors
     9.233298395  9.476490128 15.609884638     0.109580694  0.108011890  0.065976367

VASP's OUTCAR for polymorph S10, relaxed in r2SCAN+D4
  FREE ENERGIE OF THE ION-ELECTRON SYSTEM (eV)
  ---------------------------------------------------
  free  energy   TOTEN  =      -878.54596147 eV
  energy  without entropy=     -878.54596147  energy(sigma->0) =     -878.54596147
  Edisp (eV):   -3.32197
  in kB      -0.31045    -0.25111    -0.32744     0.07641    -0.05020    -0.07170
  external pressure =       -0.30 kB  Pullay stress =        0.00 kB
 VOLUME and BASIS-vectors are now :
 -----------------------------------------------------------------------------
  energy-cutoff  :      600.00
  volume of cell :     1339.63
      direct lattice vectors                 reciprocal lattice vectors
     9.258784745  0.028709003 -0.025211225     0.108026750  0.006485858  0.015176784
    -0.567293286  9.508541046 -0.025578571    -0.000266112  0.105212125  0.022079842
    -1.947249367 -3.200708561 15.228150982     0.000178399  0.000187462  0.065730068
  length of vectors
     9.258863579  9.525483125 15.682247853     0.109280281  0.107504332  0.065730577

VASP's OUTCAR for polymorph S10, relaxed in r2SCAN+rVV10
  FREE ENERGIE OF THE ION-ELECTRON SYSTEM (eV)
  ---------------------------------------------------
  free  energy   TOTEN  =      -860.00493660 eV
  energy  without entropy=     -860.00493660  energy(sigma->0) =     -860.00493660
  in kB      -0.71884    -0.81108    -0.72681    -0.04953     0.00635    -0.04276
  external pressure =       -0.75 kB  Pullay stress =        0.00 kB
 VOLUME and BASIS-vectors are now :
 -----------------------------------------------------------------------------
  energy-cutoff  :      600.00
  volume of cell :     1306.31
      direct lattice vectors                 reciprocal lattice vectors
     9.207226756 -0.107077566  0.060627182     0.108570733  0.005508128  0.015742828
    -0.484273611  9.409867308  0.047461772     0.001086793  0.106213650  0.022543480
    -2.022070712 -3.174914227 15.056096368    -0.000440613 -0.000357000  0.066283821
  length of vectors
     9.208048968  9.422440039 15.519500255     0.109844345  0.108585123  0.066286247

VASP's OUTCAR for polymorph S12, relaxed in r2SCAN+D3(BJ)
  FREE ENERGIE OF THE ION-ELECTRON SYSTEM (eV)
  ---------------------------------------------------
  free  energy   TOTEN  =      -879.83064234 eV
  energy  without entropy=     -879.83064234  energy(sigma->0) =     -879.83064234
 Edisp (eV)   -4.68431
  in kB      -0.42633    -0.32561    -0.34602     0.03862    -0.04707    -0.04950
  external pressure =       -0.37 kB  Pullay stress =        0.00 kB
 VOLUME and BASIS-vectors are now :
 -----------------------------------------------------------------------------
  energy-cutoff  :      600.00
  volume of cell :     1326.40
      direct lattice vectors                 reciprocal lattice vectors
     9.278549732  0.012770327 -0.016789984     0.107794445  0.008665065  0.017080118
    -0.757374020  9.451770607 -0.015192596    -0.000107616  0.105825445  0.021018911
    -2.155902337 -3.007687617 15.131985798     0.000119497  0.000115864  0.066125234
  length of vectors
     9.278573711  9.482078560 15.577904027     0.109482675  0.107892683  0.066125444

VASP's OUTCAR for polymorph S12, relaxed in r2SCAN+D4
  FREE ENERGIE OF THE ION-ELECTRON SYSTEM (eV)
  ---------------------------------------------------
  free  energy   TOTEN  =      -878.58668021 eV
  energy  without entropy=     -878.58668021  energy(sigma->0) =     -878.58668021
  Edisp (eV):   -3.35390
  in kB      -2.85340    -2.62799    -2.74883     0.11069    -0.11673    -0.08594
  external pressure =       -2.74 kB  Pullay stress =        0.00 kB
 VOLUME and BASIS-vectors are now :
 -----------------------------------------------------------------------------
  energy-cutoff  :      600.00
  volume of cell :     1366.66
      direct lattice vectors                 reciprocal lattice vectors
     9.351222599  0.040010211 -0.038695768     0.106973512  0.008293147  0.017183671
    -0.735746044  9.567955649 -0.037426338    -0.000360200  0.104570280  0.021076405
    -2.216876053 -3.089755483 15.291890264     0.000269812  0.000276918  0.065489206
  length of vectors
     9.351388254  9.596275229 15.757634221     0.108661802  0.106673745  0.065490347

VASP's OUTCAR for polymorph S12, relaxed in r2SCAN+rVV10
  FREE ENERGIE OF THE ION-ELECTRON SYSTEM (eV)
  ---------------------------------------------------
  free  energy   TOTEN  =      -859.96377642 eV
  energy  without entropy=     -859.96377642  energy(sigma->0) =     -859.96377642
  in kB      -0.19316    -0.21594    -0.18102    -0.00283     0.01078     0.04879
  external pressure =       -0.20 kB  Pullay stress =        0.00 kB
 VOLUME and BASIS-vectors are now :
 -----------------------------------------------------------------------------
  energy-cutoff  :      600.00
  volume of cell :     1305.22
      direct lattice vectors                 reciprocal lattice vectors
     9.245686686 -0.050010331  0.084591530     0.108038225  0.008191213  0.017993189
    -0.717165514  9.393286641  0.029948875     0.000380069  0.106419880  0.021374390
    -2.270749043 -3.005143584 15.002536202    -0.000609930 -0.000258627  0.066511274
  length of vectors
     9.246208902  9.420671803 15.468137628     0.109832185  0.108545842  0.066514573

VASP's OUTCAR for polymorph S17, relaxed in r2SCAN+D3(BJ)
  FREE ENERGIE OF THE ION-ELECTRON SYSTEM (eV)
  ---------------------------------------------------
  free  energy   TOTEN  =      -879.92861078 eV
  energy  without entropy=     -879.92861078  energy(sigma->0) =     -879.92861078
 Edisp (eV)   -4.75339
  in kB       0.24096     0.36143     0.24752     0.01451     0.06608     0.01908
  external pressure =        0.28 kB  Pullay stress =        0.00 kB
 VOLUME and BASIS-vectors are now :
 -----------------------------------------------------------------------------
  energy-cutoff  :      600.00
  volume of cell :     1307.15
      direct lattice vectors                 reciprocal lattice vectors
     9.225713765  0.004370409 -0.016845191     0.108432904  0.005543190  0.023458338
    -0.469982665  9.208033148 -0.003422737    -0.000018786  0.108606516  0.017888747
    -3.200634788 -2.536084203 15.393763927     0.000118653  0.000030214  0.064991018
  length of vectors
     9.225730179  9.220020059 15.926197097     0.111079770  0.110069900  0.064991133

VASP's OUTCAR for polymorph S17, relaxed in r2SCAN+D4
  FREE ENERGIE OF THE ION-ELECTRON SYSTEM (eV)
  ---------------------------------------------------
  free  energy   TOTEN  =      -878.59032578 eV
  energy  without entropy=     -878.59032578  energy(sigma->0) =     -878.59032578
  Edisp (eV):   -3.34291
  in kB      -0.25288    -0.34120    -0.21573    -0.01729    -0.01776    -0.04554
  external pressure =       -0.27 kB  Pullay stress =        0.00 kB
 VOLUME and BASIS-vectors are now :
 -----------------------------------------------------------------------------
  energy-cutoff  :      600.00
  volume of cell :     1329.06
      direct lattice vectors                 reciprocal lattice vectors
     9.294197811  0.025112141 -0.023759231     0.107639549  0.005315842  0.023433102
    -0.452713527  9.247768391 -0.018341469    -0.000246270  0.108157801  0.017980112
    -3.241447722 -2.579903775 15.474789711     0.000164973  0.000136356  0.064678522
  length of vectors
     9.294262105  9.258860954 16.019737933     0.110288898  0.109642396  0.064678877

VASP's OUTCAR for polymorph S17, relaxed in r2SCAN+rVV10
  FREE ENERGIE OF THE ION-ELECTRON SYSTEM (eV)
  ---------------------------------------------------
  free  energy   TOTEN  =      -860.09088913 eV
  energy  without entropy=     -860.09088913  energy(sigma->0) =     -860.09088913
  in kB      -0.47677    -0.41021    -0.45784     0.04440    -0.02241    -0.05146
  external pressure =       -0.45 kB  Pullay stress =        0.00 kB
 VOLUME and BASIS-vectors are now :
 -----------------------------------------------------------------------------
  energy-cutoff  :      600.00
  volume of cell :     1294.47
      direct lattice vectors                 reciprocal lattice vectors
     9.207064412 -0.018031565  0.063890863     0.108493553  0.005395222  0.018627938
    -0.451880794  9.162517819 -0.021884529     0.000053581  0.109198116  0.023097029
    -2.471813902 -3.242485969 15.335557090    -0.000451928  0.000133353  0.065163287
  length of vectors
     9.207303745  9.173680176 15.868298286     0.110213246  0.111614085  0.065164991

VASP's OUTCAR for polymorph S69, relaxed in r2SCAN+D3(BJ)
  FREE ENERGIE OF THE ION-ELECTRON SYSTEM (eV)
  ---------------------------------------------------
  free  energy   TOTEN  =      -879.71720290 eV
  energy  without entropy=     -879.71720290  energy(sigma->0) =     -879.71720290
 Edisp (eV)   -4.65372
  in kB      -0.55626    -0.32627    -0.47437     0.07614    -0.05011    -0.08340
  external pressure =       -0.45 kB  Pullay stress =        0.00 kB
 VOLUME and BASIS-vectors are now :
 -----------------------------------------------------------------------------
  energy-cutoff  :      600.00
  volume of cell :     1335.17
      direct lattice vectors                 reciprocal lattice vectors
     9.302352355  0.010749946 -0.005801731     0.107499481  0.009707015  0.017650588
    -0.841542704  9.359090566 -0.021723399    -0.000107854  0.106896636  0.025136833
    -2.193396155 -3.610431983 15.344274306     0.000040493  0.000155007  0.065213150
  length of vectors
     9.302360376  9.396874068 15.915180167     0.109370508  0.109812398  0.065213347

VASP's OUTCAR for polymorph S69, relaxed in r2SCAN+D4
  FREE ENERGIE OF THE ION-ELECTRON SYSTEM (eV)
  ---------------------------------------------------
  free  energy   TOTEN  =      -878.44334042 eV
  energy  without entropy=     -878.44334042  energy(sigma->0) =     -878.44334042
  Edisp (eV):   -3.30799
  in kB      -1.73078    -1.62774    -1.75091     0.10705    -0.08457    -0.09309
  external pressure =       -1.70 kB  Pullay stress =        0.00 kB
 VOLUME and BASIS-vectors are now :
 -----------------------------------------------------------------------------
  energy-cutoff  :      600.00
  volume of cell :     1364.69
      direct lattice vectors                 reciprocal lattice vectors
     9.339964525  0.025081702 -0.005765349     0.107052105  0.009498464  0.017535281
    -0.830634640  9.450468438 -0.048117412    -0.000268864  0.105919692  0.025230579
    -2.207626780 -3.692435501 15.477571117     0.000039041  0.000332826  0.064694591
  length of vectors
     9.339999982  9.487023921 16.064336389     0.108893802  0.108883587  0.064695459

VASP's OUTCAR for polymorph S69, relaxed in r2SCAN+rVV10
  FREE ENERGIE OF THE ION-ELECTRON SYSTEM (eV)
  ---------------------------------------------------
  free  energy   TOTEN  =      -859.83802344 eV
  energy  without entropy=     -859.83802344  energy(sigma->0) =     -859.83802344
  in kB       0.06211    -0.10256    -0.13163    -0.03937     0.09019     0.18847
  external pressure =       -0.06 kB  Pullay stress =        0.00 kB
 VOLUME and BASIS-vectors are now :
 -----------------------------------------------------------------------------
  energy-cutoff  :      600.00
  volume of cell :     1313.59
      direct lattice vectors                 reciprocal lattice vectors
     9.276745158 -0.044544860  0.101670561     0.107633533  0.009238180  0.018910614
    -0.805954456  9.295752425  0.046105932     0.000234596  0.107468984  0.025680045
    -2.357974412 -3.624966863 15.191744379    -0.000721048 -0.000387988  0.065620729
  length of vectors
     9.277409222  9.330739601 15.795237427     0.109671933  0.110494807  0.065625838

VASP's OUTCAR for CsAuCl4, relaxed in r2SCAN+D3(BJ)
  FREE ENERGIE OF THE ION-ELECTRON SYSTEM (eV)
  ---------------------------------------------------
  free  energy   TOTEN  =      -216.48731617 eV
  energy  without entropy=     -216.48731617  energy(sigma->0) =     -216.48731617
 Edisp (eV)   -1.17464
  in kB      -0.19609    -0.01094    -0.00719     0.00000    -0.00000     0.05394
  external pressure =       -0.07 kB  Pullay stress =        0.00 kB
 VOLUME and BASIS-vectors are now :
 -----------------------------------------------------------------------------
  energy-cutoff  :      600.00
  volume of cell :      369.81
      direct lattice vectors                 reciprocal lattice vectors
    -0.000000000 -6.206862445 -0.000000000    -0.074831967 -0.161111996 -0.024856175
    -6.667821824  3.103431223 -0.041590495    -0.149663933  0.000000000 -0.049712350
     2.961878298 -0.000000000 -8.917026793     0.000698057  0.000000000 -0.111913137
  length of vectors
     6.206862445  7.354785041  9.396067788     0.179373153  0.157704187  0.111915314

VASP's OUTCAR for CsAuCl4, relaxed in r2SCAN+D4
  FREE ENERGIE OF THE ION-ELECTRON SYSTEM (eV)
  ---------------------------------------------------
  free  energy   TOTEN  =      -216.17577351 eV
  energy  without entropy=     -216.17577351  energy(sigma->0) =     -216.17577351
  Edisp (eV):   -0.84912
  in kB      -0.14690    -0.12436    -0.04303     0.00000    -0.00000     0.01419
  external pressure =       -0.10 kB  Pullay stress =        0.00 kB
 VOLUME and BASIS-vectors are now :
 -----------------------------------------------------------------------------
  energy-cutoff  :      600.00
  volume of cell :      374.64
      direct lattice vectors                 reciprocal lattice vectors
    -0.000000000 -6.229232685 -0.000000000    -0.074680154 -0.160533416 -0.024387831
    -6.673988050  3.114616342 -0.065013635    -0.149360309  0.000000000 -0.048775663
     2.933442822 -0.000000000 -8.982757018     0.001081011  0.000000000 -0.110971377
  length of vectors
     6.229232685  7.365268374  9.449603718     0.178725682  0.157122777  0.110976642
